# The linear electro-optic effect: K2NaCa6Ta6Tl2CuO24, polymorph S98

The nominal charges in K2NaCa6Ta6Tl2CuO24 are K +1, Na +1, Ca +2, Ta +5, Tl +1, Cu +1 and O -2.

The modes are from r²SCAN+rVV10, and the response to a field from r²SCAN, in our DFT code.

A field changes the inverse of ε∞ by r times the field, which is the linear electro-optic effect. In a field too fast for the crystal to change its shape, r has two parts. The electrons' is −4d/n⁴ along a principal axis, from the second-harmonic tensor d that was calculated with the piezoelectricity. In pm/V, with the light's pairs xx, yy, zz, yz, xz and xy as rows and the field along x, y and z as columns, it is:

```
-4.987   2.239   0.214
-0.176   0.033   0.000
-0.086  -0.108  -0.150
-0.086   0.003  -0.111
 0.269  -0.085  -0.079
 2.312  -0.214  -0.066
```

The ions' part comes from modes that both carry a dipole p and have a Raman tensor R. A field E moves the mode by p·E/ω², which changes ε∞ by 4πR/V times that. The dipoles and tensors are those calculated for the infrared and Raman spectra. Each mode gives the following to r₆₁, the largest entry of the whole, and to its own largest entry, in pm/V:

| cm⁻¹ | Symmetry | Size of p (e/√amu) | Size of R (Å²/√amu) | To r₆₁ | Its largest |
| --- | --- | --- | --- | --- | --- |
| 19.5 | A | 0.1246 | 0.690 | 4.4171 | 4.4171 |
| 37.0 | A | 0.0753 | 0.810 | 0.4410 | 0.5295 |
| 48.8 | A | 0.1923 | 0.706 | 0.0290 | 0.8413 |
| 54.9 | A | 0.2293 | 0.555 | -0.0578 | 0.5824 |
| 60.8 | A | 0.2096 | 0.420 | 0.0017 | 0.3429 |
| 69.0 | A | 0.0673 | 0.962 | -0.0195 | 0.2781 |
| 78.2 | A | 0.2710 | 0.547 | 0.0873 | 0.4461 |
| 88.0 | A | 0.2643 | 0.734 | -0.0017 | 0.4888 |
| 92.8 | A | 0.3051 | 0.376 | -0.0021 | 0.1893 |
| 94.9 | A | 0.1732 | 0.396 | -0.0071 | 0.1901 |
| 96.7 | A | 0.3496 | 0.673 | 0.0110 | 0.4327 |
| 100.3 | A | 0.2231 | 0.271 | 0.0016 | 0.0911 |
| 104.5 | A | 0.4117 | 0.208 | 0.0027 | 0.1070 |
| 107.6 | A | 0.3173 | 0.619 | -0.0221 | 0.2048 |
| 110.1 | A | 0.3279 | 0.382 | 0.0115 | 0.1965 |
| 115.5 | A | 0.0422 | 1.418 | 0.0024 | 0.0982 |
| 118.0 | A | 0.2065 | 1.667 | 0.0435 | 0.5714 |
| 121.1 | A | 0.2086 | 0.591 | 0.0620 | 0.1190 |
| 124.1 | A | 0.2102 | 0.759 | -0.0093 | 0.1849 |
| 129.8 | A | 0.3285 | 0.829 | 0.0437 | 0.2815 |
| 131.1 | A | 0.3363 | 0.702 | 0.0058 | 0.2462 |
| 138.3 | A | 0.3305 | 0.304 | 0.0023 | 0.0986 |
| 141.2 | A | 0.2030 | 0.675 | -0.0008 | 0.1186 |
| 146.5 | A | 0.1233 | 0.987 | 0.0436 | 0.1020 |
| 151.0 | A | 0.1658 | 0.555 | 0.0163 | 0.0751 |
| 154.8 | A | 0.2327 | 0.577 | -0.0551 | 0.0616 |
| 157.3 | A | 0.1694 | 0.569 | -0.0489 | 0.0489 |
| 159.5 | A | 0.1198 | 0.581 | -0.0018 | 0.0377 |
| 164.9 | A | 0.1883 | 0.811 | 0.0153 | 0.1130 |
| 165.4 | A | 0.1384 | 0.290 | -0.0008 | 0.0352 |
| 168.2 | A | 0.4352 | 0.564 | -0.0079 | 0.1729 |
| 172.2 | A | 0.1357 | 1.103 | -0.0006 | 0.0821 |
| 174.8 | A | 0.2594 | 0.462 | 0.0108 | 0.0771 |
| 182.5 | A | 0.2528 | 1.246 | 0.0549 | 0.1642 |
| 184.4 | A | 0.3935 | 0.929 | 0.0144 | 0.1837 |
| 187.1 | A | 0.2720 | 0.811 | 0.0269 | 0.0645 |
| 191.3 | A | 0.2693 | 0.795 | 0.0007 | 0.0676 |
| 198.0 | A | 0.3133 | 0.854 | 0.0023 | 0.1345 |
| 200.0 | A | 0.3511 | 0.880 | 0.0057 | 0.1298 |
| 203.9 | A | 0.2717 | 0.789 | 0.0021 | 0.0944 |
| 206.1 | A | 0.1862 | 1.164 | 0.0072 | 0.0735 |
| 210.8 | A | 0.4283 | 1.281 | 0.0165 | 0.2486 |
| 214.5 | A | 0.2532 | 0.600 | -0.0006 | 0.0424 |
| 215.6 | A | 0.1372 | 1.452 | 0.0037 | 0.0899 |
| 218.0 | A | 0.2208 | 0.811 | -0.0227 | 0.0581 |
| 228.2 | A | 0.7800 | 0.440 | 0.0179 | 0.0865 |
| 232.3 | A | 0.5140 | 0.868 | 0.0850 | 0.1247 |
| 234.6 | A | 0.1157 | 0.727 | 0.0021 | 0.0246 |
| 244.3 | A | 0.6014 | 0.347 | 0.0249 | 0.0397 |
| 247.8 | A | 0.7958 | 0.865 | -0.0106 | 0.1168 |
| 251.5 | A | 0.6965 | 1.657 | 0.0777 | 0.3876 |
| 254.8 | A | 0.2992 | 0.703 | -0.0016 | 0.0510 |
| 257.2 | A | 0.7852 | 1.274 | 0.0559 | 0.2854 |
| 262.7 | A | 0.3138 | 0.666 | 0.0028 | 0.0440 |
| 264.9 | A | 0.5865 | 0.741 | 0.0278 | 0.0801 |
| 269.8 | A | 1.3386 | 0.750 | 0.0080 | 0.1389 |
| 272.1 | A | 0.9983 | 0.783 | -0.0418 | 0.1191 |
| 274.2 | A | 1.1314 | 1.059 | -0.0065 | 0.2538 |
| 275.8 | A | 1.0876 | 0.648 | -0.0100 | 0.1178 |
| 277.7 | A | 0.7468 | 1.191 | -0.0012 | 0.2157 |
| 281.0 | A | 0.8645 | 0.999 | 0.0013 | 0.1283 |
| 287.1 | A | 0.3239 | 1.931 | -0.0295 | 0.1205 |
| 289.2 | A | 0.6918 | 1.432 | 0.0008 | 0.2302 |
| 297.6 | A | 0.3497 | 1.293 | -0.0026 | 0.0933 |
| 309.1 | A | 0.2982 | 2.278 | 0.0135 | 0.0971 |
| 315.1 | A | 0.9087 | 0.907 | 0.0050 | 0.1199 |
| 321.4 | A | 0.8036 | 1.291 | 0.0255 | 0.1986 |
| 323.2 | A | 0.1411 | 1.672 | 0.0194 | 0.0324 |
| 330.1 | A | 0.2650 | 0.609 | 0.0069 | 0.0216 |
| 330.7 | A | 0.8014 | 1.378 | 0.0530 | 0.1179 |
| 333.3 | A | 0.5400 | 1.732 | 0.0185 | 0.1591 |
| 336.3 | A | 0.5399 | 1.311 | -0.0285 | 0.0843 |
| 338.6 | A | 0.6324 | 1.909 | 0.0101 | 0.1536 |
| 345.3 | A | 0.4842 | 1.643 | 0.0026 | 0.1528 |
| 349.2 | A | 0.3792 | 1.733 | 0.0044 | 0.1135 |
| 350.4 | A | 0.2727 | 1.827 | -0.0029 | 0.0819 |
| 354.2 | A | 0.6797 | 1.238 | -0.0447 | 0.1088 |
| 356.8 | A | 0.6026 | 3.022 | -0.0091 | 0.2749 |
| 360.0 | A | 1.1717 | 1.210 | 0.0011 | 0.2729 |
| 366.3 | A | 0.5290 | 4.311 | -0.0061 | 0.4384 |
| 374.5 | A | 1.4673 | 0.806 | 0.1480 | 0.1480 |
| 377.6 | A | 1.0069 | 0.426 | 0.0006 | 0.0575 |
| 383.8 | A | 0.7424 | 1.603 | -0.0510 | 0.1695 |
| 391.2 | A | 0.4974 | 2.805 | -0.0031 | 0.2206 |
| 396.7 | A | 0.6386 | 1.355 | -0.0674 | 0.0674 |
| 404.9 | A | 0.5504 | 1.403 | 0.0087 | 0.0764 |
| 411.8 | A | 0.7232 | 1.238 | 0.0184 | 0.0612 |
| 416.8 | A | 0.5646 | 1.975 | 0.0074 | 0.0925 |
| 429.9 | A | 0.5928 | 2.454 | -0.0050 | 0.1688 |
| 439.0 | A | 0.5730 | 1.308 | 0.0010 | 0.0666 |
| 449.8 | A | 0.9067 | 0.681 | -0.0321 | 0.0701 |
| 461.6 | A | 0.2794 | 1.720 | -0.0091 | 0.0446 |
| 472.9 | A | 0.5402 | 0.815 | 0.0054 | 0.0376 |
| 477.8 | A | 0.4737 | 1.471 | 0.0003 | 0.0544 |
| 487.3 | A | 0.5544 | 1.005 | -0.0023 | 0.0336 |
| 494.0 | A | 0.6168 | 1.047 | -0.0003 | 0.0435 |
| 495.4 | A | 0.2429 | 1.878 | 0.0079 | 0.0314 |
| 501.4 | A | 0.8959 | 1.143 | 0.0028 | 0.0779 |
| 509.3 | A | 1.0553 | 1.605 | 0.0005 | 0.1541 |
| 516.7 | A | 1.3909 | 0.984 | 0.0150 | 0.0896 |
| 529.6 | A | 0.9209 | 2.087 | 0.0200 | 0.0926 |
| 534.8 | A | 0.7063 | 1.553 | 0.0116 | 0.0654 |
| 539.2 | A | 0.5287 | 1.711 | -0.0086 | 0.0603 |
| 550.6 | A | 0.1790 | 2.149 | 0.0013 | 0.0221 |
| 566.7 | A | 0.6392 | 1.854 | 0.0080 | 0.0568 |
| 570.2 | A | 0.4256 | 1.175 | 0.0111 | 0.0206 |
| 577.0 | A | 0.1766 | 2.598 | 0.0149 | 0.0209 |
| 591.4 | A | 0.0973 | 1.824 | 0.0005 | 0.0053 |
| 601.9 | A | 0.1629 | 3.351 | -0.0061 | 0.0184 |
| 605.8 | A | 0.3937 | 1.658 | 0.0169 | 0.0326 |
| 612.3 | A | 1.0125 | 1.961 | 0.0375 | 0.1121 |
| 624.6 | A | 1.1524 | 1.859 | 0.0215 | 0.1028 |
| 640.6 | A | 0.8053 | 2.031 | 0.0013 | 0.0679 |
| 649.7 | A | 0.6929 | 2.165 | -0.0001 | 0.0740 |
| 658.2 | A | 0.6825 | 4.165 | 0.0017 | 0.1180 |
| 673.3 | A | 0.6341 | 1.447 | 0.0032 | 0.0276 |
| 700.6 | A | 0.5109 | 2.518 | -0.0004 | 0.0514 |
| 747.4 | A | 0.1565 | 4.886 | -0.0037 | 0.0291 |
| 773.8 | A | 0.1602 | 5.334 | 0.0002 | 0.0246 |
| 776.2 | A | 0.3217 | 2.310 | -0.0002 | 0.0176 |
| 790.5 | A | 0.1143 | 1.104 | 0.0000 | 0.0042 |
| 798.4 | A | 0.4077 | 0.976 | -0.0043 | 0.0129 |
| 845.8 | A | 0.5026 | 5.040 | 0.0081 | 0.0652 |

Together with the electrons' part, the tensor at zero strain is:

```
-7.460   3.142  -1.863
 0.427  -2.166  -0.192
 0.220  -1.669  -0.769
-0.115  -0.518  -1.361
 1.544  -0.482   1.143
 7.885  -0.862   1.621
```

So r₆₁ is 2.312 from the electrons plus 5.573 from the ions, or 7.885 pm/V. The estimate for d gives an error under 0.001, an error of 0.0764 Å² in each atom's Raman slopes 0.073, the tests of the frequencies 0.006 and the error of ε∞ 0.001, which is 0.073 in quadrature. A slow field also strains the crystal, which adds a part that isn't included. The light's frequency is taken as zero.

The error bars are numerical, and rounded up. They leave out the functional's own error, which is usually the larger, and all effects of temperature.
